# A comparison of methods: Fe5Pd4O2F14

The nominal charges in Fe5Pd4O2F14 are Fe +2, Pd +2, O -2 and F -1.

VASP's OUTCAR for polymorph S2, relaxed in r2SCAN+D3(BJ)
  FREE ENERGIE OF THE ION-ELECTRON SYSTEM (eV)
  ---------------------------------------------------
  free  energy   TOTEN  =      -539.92440945 eV
  energy  without entropy=     -539.86318698  energy(sigma->0) =     -539.89379821
 Edisp (eV)   -3.36686
  in kB     -15.13060   -17.02380   -14.96969     1.14996     0.11474    -0.30878
  external pressure =      -15.71 kB  Pullay stress =        0.00 kB
 VOLUME and BASIS-vectors are now :
 -----------------------------------------------------------------------------
  energy-cutoff  :      600.00
  volume of cell :      695.96
      direct lattice vectors                 reciprocal lattice vectors
     5.385422145 -0.010071695  0.009573440     0.185533888 -0.097917189 -0.017183216
     2.526027430  4.786560509 -0.001330249     0.000381606  0.208718262  0.004913380
     2.161209884 -0.639003456 26.976736150    -0.000065823  0.000045041  0.037075317
  length of vectors
     5.385440072  5.412206376 27.070711976     0.210489578  0.208776435  0.037075403

VASP's OUTCAR for polymorph S2, relaxed in r2SCAN+D4
  FREE ENERGIE OF THE ION-ELECTRON SYSTEM (eV)
  ---------------------------------------------------
  free  energy   TOTEN  =      -539.70683477 eV
  energy  without entropy=     -539.64556897  energy(sigma->0) =     -539.67620187
  Edisp (eV):   -3.14182
  in kB     -15.14792   -17.10339   -15.19331     1.16833     0.14649    -0.35238
  external pressure =      -15.81 kB  Pullay stress =        0.00 kB
 VOLUME and BASIS-vectors are now :
 -----------------------------------------------------------------------------
  energy-cutoff  :      600.00
  volume of cell :      697.77
      direct lattice vectors                 reciprocal lattice vectors
     5.388932621 -0.012521995  0.014239770     0.185384270 -0.097730815 -0.017354572
     2.525503531  4.790684993 -0.000514074     0.000471332  0.208490478  0.004967773
     2.185953838 -0.648319414 27.001659805    -0.000097756  0.000055509  0.037044007
  length of vectors
     5.388965983  5.415609943 27.097755340     0.210285095  0.208550186  0.037044178

VASP's OUTCAR for polymorph S2, relaxed in r2SCAN+rVV10
  FREE ENERGIE OF THE ION-ELECTRON SYSTEM (eV)
  ---------------------------------------------------
  free  energy   TOTEN  =      -519.64460271 eV
  energy  without entropy=     -519.58258009  energy(sigma->0) =     -519.61359140
  in kB     -14.61156   -16.21835   -14.48020     1.20536     0.05185    -0.28956
  external pressure =      -15.10 kB  Pullay stress =        0.00 kB
 VOLUME and BASIS-vectors are now :
 -----------------------------------------------------------------------------
  energy-cutoff  :      600.00
  volume of cell :      681.08
      direct lattice vectors                 reciprocal lattice vectors
     5.371088961  0.004247936  0.006132235     0.186278949 -0.098541477 -0.016667719
     2.524458782  4.772511823 -0.002209998    -0.000170937  0.209625774  0.004507095
     2.077189050 -0.569878226 26.583915696    -0.000042984  0.000040158  0.037620950
  length of vectors
     5.371094141  5.399052336 26.671033900     0.211395559  0.209674290  0.037620996

VASP's OUTCAR for polymorph S1, relaxed in r2SCAN+D3(BJ)
  FREE ENERGIE OF THE ION-ELECTRON SYSTEM (eV)
  ---------------------------------------------------
  free  energy   TOTEN  =      -539.95309420 eV
  energy  without entropy=     -539.89101610  energy(sigma->0) =     -539.92205515
 Edisp (eV)   -3.37581
  in kB     -14.42324   -17.19737   -14.96471    -0.00000    -0.00000    -0.18041
  external pressure =      -15.53 kB  Pullay stress =        0.00 kB
 VOLUME and BASIS-vectors are now :
 -----------------------------------------------------------------------------
  energy-cutoff  :      600.00
  volume of cell :      694.24
      direct lattice vectors                 reciprocal lattice vectors
     4.622753429 -2.788370564  0.004409685     0.108148559 -0.179316195  0.012671769
     4.622753429  2.788370564  0.004409685     0.108183981  0.179316195 -0.024462121
     1.467766755  2.788370564 26.930978831    -0.000035422 -0.000000000  0.037133889
  length of vectors
     5.398599736  5.398599736 27.114700265     0.209787946  0.210847023  0.037133906

VASP's OUTCAR for polymorph S1, relaxed in r2SCAN+rVV10
  FREE ENERGIE OF THE ION-ELECTRON SYSTEM (eV)
  ---------------------------------------------------
  free  energy   TOTEN  =      -519.67990477 eV
  energy  without entropy=     -519.61818426  energy(sigma->0) =     -519.64904451
  in kB     -13.75299   -16.85481   -14.03848    -0.00000     0.00000    -0.28451
  external pressure =      -14.88 kB  Pullay stress =        0.00 kB
 VOLUME and BASIS-vectors are now :
 -----------------------------------------------------------------------------
  energy-cutoff  :      600.00
  volume of cell :      680.41
      direct lattice vectors                 reciprocal lattice vectors
     4.620171740 -2.771919000  0.000000000     0.108221085 -0.180380451  0.012949144
     4.620171740  2.771919000 -0.000000000     0.108221085  0.180380451 -0.024695056
     1.441606649  2.771919000 26.564517311     0.000000000  0.000000000  0.037644200
  length of vectors
     5.387905145  5.387905145 26.747623159     0.210752440  0.211798858  0.037644200

VASP's OUTCAR for polymorph S3, relaxed in r2SCAN+D3(BJ)
  FREE ENERGIE OF THE ION-ELECTRON SYSTEM (eV)
  ---------------------------------------------------
  free  energy   TOTEN  =      -539.79931254 eV
  energy  without entropy=     -539.73522359  energy(sigma->0) =     -539.76726806
 Edisp (eV)   -3.31989
  in kB     -14.62192   -16.24632   -13.99610     1.49079     0.09590     0.11879
  external pressure =      -14.95 kB  Pullay stress =        0.00 kB
 VOLUME and BASIS-vectors are now :
 -----------------------------------------------------------------------------
  energy-cutoff  :      600.00
  volume of cell :      707.55
      direct lattice vectors                 reciprocal lattice vectors
     5.372728310 -0.000816864  0.004537590     0.186120605 -0.094282206 -0.011561188
     2.429928297  4.796940119 -0.000551301     0.000040929  0.208444235 -0.010937678
     2.434734311  1.440038103 27.452564061    -0.000030763  0.000019770  0.036428161
  length of vectors
     5.372730288  5.377284290 27.597915038     0.208958549  0.208731008  0.036428180

VASP's OUTCAR for polymorph S3, relaxed in r2SCAN+D4
  FREE ENERGIE OF THE ION-ELECTRON SYSTEM (eV)
  ---------------------------------------------------
  free  energy   TOTEN  =      -539.58379752 eV
  energy  without entropy=     -539.52033022  energy(sigma->0) =     -539.55206387
  Edisp (eV):   -3.09865
  in kB     -13.32347   -14.85834   -13.04487     1.36884     0.06564     0.07697
  external pressure =      -13.74 kB  Pullay stress =        0.00 kB
 VOLUME and BASIS-vectors are now :
 -----------------------------------------------------------------------------
  energy-cutoff  :      600.00
  volume of cell :      708.96
      direct lattice vectors                 reciprocal lattice vectors
     5.375800882 -0.003311343 -0.001046618     0.185958643 -0.094071878 -0.011331165
     2.429090156  4.801905211 -0.001229455     0.000126091  0.208184070 -0.011015708
     2.407090509  1.451269872 27.454864237     0.000007095  0.000005737  0.036422493
  length of vectors
     5.375802004  5.381335722 27.598366605     0.208706805  0.208475343  0.036422494

VASP's OUTCAR for polymorph S3, relaxed in r2SCAN+rVV10
  FREE ENERGIE OF THE ION-ELECTRON SYSTEM (eV)
  ---------------------------------------------------
  free  energy   TOTEN  =      -519.46654184 eV
  energy  without entropy=     -519.40247156  energy(sigma->0) =     -519.43450670
  in kB     -14.77019   -16.67763   -14.55157     1.45021    -0.18680     0.00229
  external pressure =      -15.33 kB  Pullay stress =        0.00 kB
 VOLUME and BASIS-vectors are now :
 -----------------------------------------------------------------------------
  energy-cutoff  :      600.00
  volume of cell :      696.56
      direct lattice vectors                 reciprocal lattice vectors
     5.355641852  0.000000000 -0.000000000     0.186718983 -0.094568096 -0.011464591
     2.422928199  4.783925109  0.000000000    -0.000000000  0.209033373 -0.011157457
     2.404251309  1.451143538 27.186968612     0.000000000 -0.000000000  0.036782328
  length of vectors
     5.355641852  5.362510653 27.331620959     0.209615220  0.209330934  0.036782328

VASP's OUTCAR for polymorph S4, relaxed in r2SCAN+D3(BJ)
  FREE ENERGIE OF THE ION-ELECTRON SYSTEM (eV)
  ---------------------------------------------------
  free  energy   TOTEN  =      -539.67517202 eV
  energy  without entropy=     -539.61066607  energy(sigma->0) =     -539.64291905
 Edisp (eV)   -3.26341
  in kB     -13.19404   -14.74760   -13.52858     1.47179    -0.03389     0.14196
  external pressure =      -13.82 kB  Pullay stress =        0.00 kB
 VOLUME and BASIS-vectors are now :
 -----------------------------------------------------------------------------
  energy-cutoff  :      600.00
  volume of cell :      721.07
      direct lattice vectors                 reciprocal lattice vectors
     5.354163374  0.006511009  0.003375505     0.186888999 -0.091762042 -0.010892741
     2.360038890  4.805860281  0.006403472    -0.000246702  0.208214177 -0.010309361
     2.317528146  1.391219784 28.042468671    -0.000022440 -0.000036500  0.035663864
  length of vectors
     5.354168397  5.354074860 28.172441825     0.208486024  0.208469392  0.035663890

VASP's OUTCAR for polymorph S4, relaxed in r2SCAN+D4
  FREE ENERGIE OF THE ION-ELECTRON SYSTEM (eV)
  ---------------------------------------------------
  free  energy   TOTEN  =      -539.44953020 eV
  energy  without entropy=     -539.37844989  energy(sigma->0) =     -539.41399004
  Edisp (eV):   -3.05400
  in kB     -12.14044   -13.44975   -13.45050     1.06597     0.47661     0.32889
  external pressure =      -13.01 kB  Pullay stress =        0.00 kB
 VOLUME and BASIS-vectors are now :
 -----------------------------------------------------------------------------
  energy-cutoff  :      600.00
  volume of cell :      720.11
      direct lattice vectors                 reciprocal lattice vectors
     5.354536746  0.005844834 -0.000043648     0.186857562 -0.091731414 -0.010815222
     2.359604689  4.806110295  0.003576983    -0.000227334  0.208187721 -0.010267837
     2.299668181  1.383397057 27.998446777     0.000000320 -0.000026740  0.035717562
  length of vectors
     5.354539936  5.354105270 28.126771643     0.208440327  0.208440896  0.035717572

VASP's OUTCAR for polymorph S4, relaxed in r2SCAN+rVV10
  FREE ENERGIE OF THE ION-ELECTRON SYSTEM (eV)
  ---------------------------------------------------
  free  energy   TOTEN  =      -519.29573523 eV
  energy  without entropy=     -519.23105581  energy(sigma->0) =     -519.26339552
  in kB     -14.55031   -16.00034   -14.58420     1.54552     0.22826     0.17591
  external pressure =      -15.04 kB  Pullay stress =        0.00 kB
 VOLUME and BASIS-vectors are now :
 -----------------------------------------------------------------------------
  energy-cutoff  :      600.00
  volume of cell :      712.04
      direct lattice vectors                 reciprocal lattice vectors
     5.334910432 -0.000000000 -0.000000000     0.187444572 -0.091757365 -0.010941811
     2.345725083  4.791914316  0.000000000     0.000000000  0.208684867 -0.010164970
     2.289985496  1.356694224 27.852670493    -0.000000000 -0.000000000  0.035903200
  length of vectors
     5.334910432  5.335247789 27.979562298     0.208984700  0.208932286  0.035903200

VASP's OUTCAR for polymorph S5, relaxed in r2SCAN+D3(BJ)
  FREE ENERGIE OF THE ION-ELECTRON SYSTEM (eV)
  ---------------------------------------------------
  free  energy   TOTEN  =      -539.91425317 eV
  energy  without entropy=     -539.85633634  energy(sigma->0) =     -539.88529476
 Edisp (eV)   -3.41702
  in kB     -17.83356   -15.58646   -16.12054     0.00000     0.00000    -0.11851
  external pressure =      -16.51 kB  Pullay stress =        0.00 kB
 VOLUME and BASIS-vectors are now :
 -----------------------------------------------------------------------------
  energy-cutoff  :      600.00
  volume of cell :      686.05
      direct lattice vectors                 reciprocal lattice vectors
    -0.000000000 -5.376328911 -0.000000000    -0.104836716 -0.186000525 -0.000665205
    -4.769396442  2.688164455  0.011818201    -0.209673433  0.000000000 -0.001330409
     0.169768513 -0.000000000-26.755633011    -0.000092615  0.000000000 -0.037375895
  length of vectors
     5.376328911  5.474806867 26.756171608     0.213512002  0.209677653  0.037376009

VASP's OUTCAR for polymorph S5, relaxed in r2SCAN+D4
  FREE ENERGIE OF THE ION-ELECTRON SYSTEM (eV)
  ---------------------------------------------------
  free  energy   TOTEN  =      -539.68758745 eV
  energy  without entropy=     -539.62905625  energy(sigma->0) =     -539.65832185
  Edisp (eV):   -3.18442
  in kB     -16.79911   -14.74439   -15.18608     0.00000     0.00000     0.06044
  external pressure =      -15.58 kB  Pullay stress =        0.00 kB
 VOLUME and BASIS-vectors are now :
 -----------------------------------------------------------------------------
  energy-cutoff  :      600.00
  volume of cell :      687.96
      direct lattice vectors                 reciprocal lattice vectors
    -0.000000000 -5.379704043 -0.000000000    -0.104679970 -0.185883832 -0.000777749
    -4.776589501  2.689852022  0.017033842    -0.209359941  0.000000000 -0.001555497
     0.198917496 -0.000000000-26.773020631    -0.000133201  0.000000000 -0.037352024
  length of vectors
     5.379704043  5.481915843 26.773759577     0.213333776  0.209365719  0.037352261

VASP's OUTCAR for polymorph S5, relaxed in r2SCAN+rVV10
  FREE ENERGIE OF THE ION-ELECTRON SYSTEM (eV)
  ---------------------------------------------------
  free  energy   TOTEN  =      -519.66753352 eV
  energy  without entropy=     -519.60974790  energy(sigma->0) =     -519.63864071
  in kB     -16.57804   -13.80787   -14.48410     0.00000     0.00000     0.05876
  external pressure =      -14.96 kB  Pullay stress =        0.00 kB
 VOLUME and BASIS-vectors are now :
 -----------------------------------------------------------------------------
  energy-cutoff  :      600.00
  volume of cell :      673.83
      direct lattice vectors                 reciprocal lattice vectors
     0.000000000 -5.366980000 -0.000000000    -0.105207123 -0.186324525 -0.000413007
    -4.752529916  2.683490000  0.000000000    -0.210414246  0.000000000 -0.000826015
     0.103707077 -0.000000000-26.417738969     0.000000000  0.000000000 -0.037853353
  length of vectors
     5.366980000  5.457807177 26.417942528     0.213975555  0.210415868  0.037853353

VASP's OUTCAR for polymorph S6, relaxed in r2SCAN+D3(BJ)
  FREE ENERGIE OF THE ION-ELECTRON SYSTEM (eV)
  ---------------------------------------------------
  free  energy   TOTEN  =      -539.86231192 eV
  energy  without entropy=     -539.80152553  energy(sigma->0) =     -539.83191872
 Edisp (eV)   -3.40854
  in kB     -15.38421   -17.51799   -15.52587    -0.06399    -0.02541    -0.04923
  external pressure =      -16.14 kB  Pullay stress =        0.00 kB
 VOLUME and BASIS-vectors are now :
 -----------------------------------------------------------------------------
  energy-cutoff  :      600.00
  volume of cell :      687.60
      direct lattice vectors                 reciprocal lattice vectors
     5.383201436 -0.002341694  0.006343059     0.185796261  0.104973648  0.010581536
    -2.688992480  4.759789166 -0.004506407     0.000078222  0.210148130  0.011196533
    -0.720849442 -1.429836502 26.841688752    -0.000043893  0.000010475  0.037254859
  length of vectors
     5.383205682  5.466835809 26.889408907     0.213662552  0.210446205  0.037254887

VASP's OUTCAR for polymorph S6, relaxed in r2SCAN+D4
  FREE ENERGIE OF THE ION-ELECTRON SYSTEM (eV)
  ---------------------------------------------------
  free  energy   TOTEN  =      -539.63855478 eV
  energy  without entropy=     -539.57780580  energy(sigma->0) =     -539.60818029
  Edisp (eV):   -3.17857
  in kB     -15.50016   -17.61199   -15.79664    -0.04072    -0.06089     0.02119
  external pressure =      -16.30 kB  Pullay stress =        0.00 kB
 VOLUME and BASIS-vectors are now :
 -----------------------------------------------------------------------------
  energy-cutoff  :      600.00
  volume of cell :      689.11
      direct lattice vectors                 reciprocal lattice vectors
     5.386046756 -0.002797130  0.007984341     0.185703839  0.104887960  0.010498994
    -2.690814388  4.764524770 -0.004450379     0.000092502  0.209947178  0.011150188
    -0.713032623 -1.426226834 26.860376511    -0.000055186  0.000003607  0.037228287
  length of vectors
     5.386053400  5.471855093 26.907663682     0.213536013  0.210243080  0.037228328

VASP's OUTCAR for polymorph S6, relaxed in r2SCAN+rVV10
  FREE ENERGIE OF THE ION-ELECTRON SYSTEM (eV)
  ---------------------------------------------------
  free  energy   TOTEN  =      -519.61006269 eV
  energy  without entropy=     -519.54935258  energy(sigma->0) =     -519.57970764
  in kB     -14.98662   -16.81954   -15.12058     0.07334    -0.01923    -0.00785
  external pressure =      -15.64 kB  Pullay stress =        0.00 kB
 VOLUME and BASIS-vectors are now :
 -----------------------------------------------------------------------------
  energy-cutoff  :      600.00
  volume of cell :      675.84
      direct lattice vectors                 reciprocal lattice vectors
     5.375837428  0.000661952 -0.006701255     0.186017891  0.105283780  0.010689856
    -2.683833957  4.741434099  0.004212146    -0.000011863  0.210889887  0.011314820
    -0.718496948 -1.422567905 26.513604345     0.000047017 -0.000006893  0.037717391
  length of vectors
     5.375841646  5.448318985 26.561459913     0.214013091  0.211193205  0.037717421

VASP's OUTCAR for polymorph S7, relaxed in r2SCAN+D3(BJ)
  FREE ENERGIE OF THE ION-ELECTRON SYSTEM (eV)
  ---------------------------------------------------
  free  energy   TOTEN  =      -539.75614887 eV
  energy  without entropy=     -539.68744312  energy(sigma->0) =     -539.72179599
 Edisp (eV)   -3.36102
  in kB     -14.10677   -15.46266   -13.99206     0.95200    -0.22131     0.16924
  external pressure =      -14.52 kB  Pullay stress =        0.00 kB
 VOLUME and BASIS-vectors are now :
 -----------------------------------------------------------------------------
  energy-cutoff  :      600.00
  volume of cell :      697.88
      direct lattice vectors                 reciprocal lattice vectors
     5.408063295 -0.005014801 -0.001581185     0.184812495 -0.100390235 -0.011948241
     2.582415160  4.753620851  0.003805940     0.000195038  0.210259818  0.000230782
     1.737080616 -0.031392092 27.132501495     0.000010743 -0.000035344  0.036855438
  length of vectors
     5.408065851  5.409786847 27.188068558     0.210657585  0.210260035  0.036855457

VASP's OUTCAR for polymorph S7, relaxed in r2SCAN+D4
  FREE ENERGIE OF THE ION-ELECTRON SYSTEM (eV)
  ---------------------------------------------------
  free  energy   TOTEN  =      -539.53747126 eV
  energy  without entropy=     -539.46857003  energy(sigma->0) =     -539.50302065
  Edisp (eV):   -3.13608
  in kB     -14.39071   -15.69174   -14.30873     0.89754    -0.17682     0.23957
  external pressure =      -14.80 kB  Pullay stress =        0.00 kB
 VOLUME and BASIS-vectors are now :
 -----------------------------------------------------------------------------
  energy-cutoff  :      600.00
  volume of cell :      699.34
      direct lattice vectors                 reciprocal lattice vectors
     5.411980380 -0.006215198 -0.003247577     0.184652973 -0.100271770 -0.011862359
     2.583231843  4.756603341  0.004080507     0.000241396  0.210102797  0.000184012
     1.730064992 -0.025764921 27.148490689     0.000022052 -0.000043574  0.036833014
  length of vectors
     5.411984923  5.412797682 27.203572108     0.210456323  0.210103017  0.036833046

VASP's OUTCAR for polymorph S7, relaxed in r2SCAN+rVV10
  FREE ENERGIE OF THE ION-ELECTRON SYSTEM (eV)
  ---------------------------------------------------
  free  energy   TOTEN  =      -519.46438060 eV
  energy  without entropy=     -519.39538442  energy(sigma->0) =     -519.42988251
  in kB     -14.08406   -15.21630   -13.57396     1.15822     0.21331    -0.18143
  external pressure =      -14.29 kB  Pullay stress =        0.00 kB
 VOLUME and BASIS-vectors are now :
 -----------------------------------------------------------------------------
  energy-cutoff  :      600.00
  volume of cell :      686.18
      direct lattice vectors                 reciprocal lattice vectors
     5.401280881 -0.007816184 -0.015933514     0.184995031 -0.100842734 -0.000104926
     2.579872500  4.732759619 -0.007859941     0.000269384  0.211126028 -0.012249763
     0.862835708  1.554959009 26.818866743     0.000109987  0.000001964  0.037283531
  length of vectors
     5.401310038  5.390252082 26.877760256     0.210695110  0.211481274  0.037283693

VASP's OUTCAR for polymorph S8, relaxed in r2SCAN+D3(BJ)
  FREE ENERGIE OF THE ION-ELECTRON SYSTEM (eV)
  ---------------------------------------------------
  free  energy   TOTEN  =      -539.66203673 eV
  energy  without entropy=     -539.59536813  energy(sigma->0) =     -539.62870243
 Edisp (eV)   -3.32293
  in kB     -13.87241   -15.94859   -14.00202     0.70742     0.17779     0.04236
  external pressure =      -14.61 kB  Pullay stress =        0.00 kB
 VOLUME and BASIS-vectors are now :
 -----------------------------------------------------------------------------
  energy-cutoff  :      600.00
  volume of cell :      707.17
      direct lattice vectors                 reciprocal lattice vectors
     5.369627965  0.000796330 -0.001351030     0.186248333 -0.100566483  0.003088528
     2.581432497  4.780834324  0.001357968    -0.000034638  0.209191295 -0.014364408
     0.564667923  1.891860808 27.550126752     0.000009135 -0.000015243  0.036298333
  length of vectors
     5.369628194  5.433246950 27.620779700     0.211687501  0.209683893  0.036298337

VASP's OUTCAR for polymorph S8, relaxed in r2SCAN+D4
  FREE ENERGIE OF THE ION-ELECTRON SYSTEM (eV)
  ---------------------------------------------------
  free  energy   TOTEN  =      -539.43967903 eV
  energy  without entropy=     -539.37229321  energy(sigma->0) =     -539.40598612
  Edisp (eV):   -3.09454
  in kB     -13.78415   -15.75484   -13.91283     0.60842     0.25854     0.12001
  external pressure =      -14.48 kB  Pullay stress =        0.00 kB
 VOLUME and BASIS-vectors are now :
 -----------------------------------------------------------------------------
  energy-cutoff  :      600.00
  volume of cell :      709.76
      direct lattice vectors                 reciprocal lattice vectors
     5.370829083 -0.007575594 -0.019992210     0.186057873 -0.100656099  0.002379241
     2.588084467  4.783182593 -0.032359713     0.000238297  0.208834622 -0.015115622
     0.727223966  1.996505680 27.594816474     0.000135077  0.000171970  0.036222688
  length of vectors
     5.370871635  5.438571878 27.676502413     0.211553405  0.209381084  0.036223348

VASP's OUTCAR for polymorph S8, relaxed in r2SCAN+rVV10
  FREE ENERGIE OF THE ION-ELECTRON SYSTEM (eV)
  ---------------------------------------------------
  free  energy   TOTEN  =      -519.31834173 eV
  energy  without entropy=     -519.25520503  energy(sigma->0) =     -519.28677338
  in kB     -15.14770   -17.51031   -15.10963     0.39194    -0.20418    -0.05344
  external pressure =      -15.92 kB  Pullay stress =        0.00 kB
 VOLUME and BASIS-vectors are now :
 -----------------------------------------------------------------------------
  energy-cutoff  :      600.00
  volume of cell :      700.64
      direct lattice vectors                 reciprocal lattice vectors
     5.359298073  0.008618273 -0.021390604     0.186759826 -0.100972904  0.001466171
     2.581579681  4.774728592 -0.011703526    -0.000402069  0.209613465 -0.016282825
     0.936614425  2.130223140 27.399844818     0.000145629  0.000010706  0.036490747
  length of vectors
     5.359347691  5.427957604 27.498483472     0.212313234  0.210245325  0.036491039

VASP's OUTCAR for polymorph S10, relaxed in r2SCAN+D3(BJ)
  FREE ENERGIE OF THE ION-ELECTRON SYSTEM (eV)
  ---------------------------------------------------
  free  energy   TOTEN  =      -539.61863824 eV
  energy  without entropy=     -539.55111763  energy(sigma->0) =     -539.58487793
 Edisp (eV)   -3.34402
  in kB     -14.41542   -16.05151   -15.05150     0.12445    -0.12900     0.09411
  external pressure =      -15.17 kB  Pullay stress =        0.00 kB
 VOLUME and BASIS-vectors are now :
 -----------------------------------------------------------------------------
  energy-cutoff  :      600.00
  volume of cell :      702.65
      direct lattice vectors                 reciprocal lattice vectors
     5.413508565  0.000962785  0.001286210     0.184741731 -0.104692539 -0.000112702
     2.700221201  4.764855623 -0.011503591    -0.000037240  0.209890153 -0.000372003
     0.043986276  0.048291926 27.242712723    -0.000008738  0.000093572  0.036706912
  length of vectors
     5.413508803  5.476785186 27.242791035     0.212344172  0.209890486  0.036707033

VASP's OUTCAR for polymorph S10, relaxed in r2SCAN+D4
  FREE ENERGIE OF THE ION-ELECTRON SYSTEM (eV)
  ---------------------------------------------------
  free  energy   TOTEN  =      -539.39892916 eV
  energy  without entropy=     -539.33106774  energy(sigma->0) =     -539.36499845
  Edisp (eV):   -3.11761
  in kB     -14.33857   -15.86218   -14.99860    -0.01905    -0.19549    -0.09761
  external pressure =      -15.07 kB  Pullay stress =        0.00 kB
 VOLUME and BASIS-vectors are now :
 -----------------------------------------------------------------------------
  energy-cutoff  :      600.00
  volume of cell :      704.32
      direct lattice vectors                 reciprocal lattice vectors
     5.416941546  0.001130527  0.001432925     0.184627892 -0.104613082 -0.000159618
     2.702080513  4.768825784 -0.013376611    -0.000043693  0.209719177 -0.000287288
     0.044744608  0.037362908 27.267943507    -0.000009724  0.000108378  0.036672967
  length of vectors
     5.416941853  5.481160223 27.268005816     0.212205987  0.209719378  0.036673128

VASP's OUTCAR for polymorph S10, relaxed in r2SCAN+rVV10
  FREE ENERGIE OF THE ION-ELECTRON SYSTEM (eV)
  ---------------------------------------------------
  free  energy   TOTEN  =      -519.31270859 eV
  energy  without entropy=     -519.24498877  energy(sigma->0) =     -519.27884868
  in kB     -13.62586   -15.75583   -14.36839     0.00671    -0.32913     0.03583
  external pressure =      -14.58 kB  Pullay stress =        0.00 kB
 VOLUME and BASIS-vectors are now :
 -----------------------------------------------------------------------------
  energy-cutoff  :      600.00
  volume of cell :      690.27
      direct lattice vectors                 reciprocal lattice vectors
     5.401264346  0.000000000 -0.000000000     0.185141836 -0.104986767  0.000197591
     2.693268790  4.749519801  0.000000000    -0.000000000  0.210547601 -0.000913356
     0.037473377  0.116724771 26.907496186     0.000000000 -0.000000000  0.037164365
  length of vectors
     5.401264346  5.460003216 26.907775454     0.212837403  0.210549582  0.037164365

VASP's OUTCAR for FeF3, relaxed in r2SCAN+D3(BJ)
  FREE ENERGIE OF THE ION-ELECTRON SYSTEM (eV)
  ---------------------------------------------------
  free  energy   TOTEN  =       -70.91655036 eV
  energy  without entropy=      -70.91655036  energy(sigma->0) =      -70.91655036
 Edisp (eV)   -0.31842
  in kB     -18.67847   -18.67847   -18.92180     0.00000    -0.00000    -0.00000
  external pressure =      -18.76 kB  Pullay stress =        0.00 kB
 VOLUME and BASIS-vectors are now :
 -----------------------------------------------------------------------------
  energy-cutoff  :      600.00
  volume of cell :       98.03
      direct lattice vectors                 reciprocal lattice vectors
    -5.022905729  0.000000000  0.000000000    -0.199087949 -0.114943481  0.148589026
     2.511452865 -4.349963963 -0.000000000    -0.000000000 -0.229886962  0.074294513
     2.511452865  1.449987988  4.486648080    -0.000000000 -0.000000000  0.222883538
  length of vectors
     5.022905729  5.022905729  5.342272143     0.273727444  0.241594060  0.222883538

VASP's OUTCAR for FeF3, relaxed in r2SCAN+D4
  FREE ENERGIE OF THE ION-ELECTRON SYSTEM (eV)
  ---------------------------------------------------
  free  energy   TOTEN  =       -71.00851281 eV
  energy  without entropy=      -71.00851281  energy(sigma->0) =      -71.00851281
  Edisp (eV):   -0.41366
  in kB     -18.12361   -18.12361   -18.18829     0.00000    -0.00000    -0.00000
  external pressure =      -18.15 kB  Pullay stress =        0.00 kB
 VOLUME and BASIS-vectors are now :
 -----------------------------------------------------------------------------
  energy-cutoff  :      600.00
  volume of cell :       97.18
      direct lattice vectors                 reciprocal lattice vectors
    -4.999244774  0.000000000  0.000000000    -0.200030214 -0.115487498  0.148484767
     2.499622387 -4.329472974 -0.000000000    -0.000000000 -0.230974995  0.074242383
     2.499622387  1.443157658  4.489798383    -0.000000000 -0.000000000  0.222727150
  length of vectors
     4.999244774  4.999244774  5.337518676     0.274585459  0.242613643  0.222727150

VASP's OUTCAR for FeF3, relaxed in r2SCAN+rVV10
  FREE ENERGIE OF THE ION-ELECTRON SYSTEM (eV)
  ---------------------------------------------------
  free  energy   TOTEN  =       -68.11781257 eV
  energy  without entropy=      -68.11781257  energy(sigma->0) =      -68.11781257
  in kB     -19.06630   -19.06630   -18.21173     0.00000    -0.00000     0.00000
  external pressure =      -18.78 kB  Pullay stress =        0.00 kB
 VOLUME and BASIS-vectors are now :
 -----------------------------------------------------------------------------
  energy-cutoff  :      600.00
  volume of cell :       95.15
      direct lattice vectors                 reciprocal lattice vectors
    -4.945290361  0.000000000  0.000000000    -0.202212596 -0.116747497  0.148389599
     2.472645181 -4.282747082 -0.000000000    -0.000000000 -0.233494993  0.074194800
     2.472645181  1.427582361  4.492677853    -0.000000000 -0.000000000  0.222584399
  length of vectors
     4.945290361  4.945290361  5.323168218     0.276657523  0.244999551  0.222584399

VASP's OUTCAR for FeOF, relaxed in r2SCAN+D3(BJ)
  FREE ENERGIE OF THE ION-ELECTRON SYSTEM (eV)
  ---------------------------------------------------
  free  energy   TOTEN  =      -123.98666721 eV
  energy  without entropy=     -123.98666721  energy(sigma->0) =     -123.98666721
 Edisp (eV)   -0.70579
  in kB     -22.85328   -22.85328   -23.54376    -0.00636     0.00000     0.00000
  external pressure =      -23.08 kB  Pullay stress =        0.00 kB
 VOLUME and BASIS-vectors are now :
 -----------------------------------------------------------------------------
  energy-cutoff  :      600.00
  volume of cell :      131.97
      direct lattice vectors                 reciprocal lattice vectors
     0.000000000  0.000000000  3.057475164     0.000000000  0.000000000  0.327067252
     6.569932619  0.000000000  0.000000000     0.152208563  0.000000000  0.000000000
     0.000000000  6.569932619  0.000000000     0.000000000  0.152208563  0.000000000
  length of vectors
     3.057475164  6.569932619  6.569932619     0.327067252  0.152208563  0.152208563

VASP's OUTCAR for FeOF, relaxed in r2SCAN+D4
  FREE ENERGIE OF THE ION-ELECTRON SYSTEM (eV)
  ---------------------------------------------------
  free  energy   TOTEN  =      -124.22509295 eV
  energy  without entropy=     -124.22509295  energy(sigma->0) =     -124.22509295
  Edisp (eV):   -0.94477
  in kB     -22.79855   -22.79855   -23.33496    -0.00656     0.00000     0.00000
  external pressure =      -22.98 kB  Pullay stress =        0.00 kB
 VOLUME and BASIS-vectors are now :
 -----------------------------------------------------------------------------
  energy-cutoff  :      600.00
  volume of cell :      131.80
      direct lattice vectors                 reciprocal lattice vectors
     0.000000000  0.000000000  3.057182554     0.000000000  0.000000000  0.327098556
     6.565906180  0.000000000  0.000000000     0.152301902  0.000000000  0.000000000
     0.000000000  6.565906180  0.000000000     0.000000000  0.152301902  0.000000000
  length of vectors
     3.057182554  6.565906180  6.565906180     0.327098556  0.152301902  0.152301902

VASP's OUTCAR for FeOF, relaxed in r2SCAN+rVV10
  FREE ENERGIE OF THE ION-ELECTRON SYSTEM (eV)
  ---------------------------------------------------
  free  energy   TOTEN  =      -119.74722440 eV
  energy  without entropy=     -119.74722440  energy(sigma->0) =     -119.74722440
  in kB     -23.19884   -23.19884   -23.68582    -0.00697     0.00000     0.00000
  external pressure =      -23.36 kB  Pullay stress =        0.00 kB
 VOLUME and BASIS-vectors are now :
 -----------------------------------------------------------------------------
  energy-cutoff  :      600.00
  volume of cell :      131.45
      direct lattice vectors                 reciprocal lattice vectors
     0.000000000  0.000000000  3.056505399     0.000000000  0.000000000  0.327171024
     6.557819804  0.000000000  0.000000000     0.152489704  0.000000000  0.000000000
     0.000000000  6.557819804  0.000000000     0.000000000  0.152489704  0.000000000
  length of vectors
     3.056505399  6.557819804  6.557819804     0.327171024  0.152489704  0.152489704

VASP's OUTCAR for PdO, relaxed in r2SCAN+D3(BJ)
  FREE ENERGIE OF THE ION-ELECTRON SYSTEM (eV)
  ---------------------------------------------------
  free  energy   TOTEN  =       -57.98781752 eV
  energy  without entropy=      -57.98394258  energy(sigma->0) =      -57.98588005
 Edisp (eV)   -0.59225
  in kB      -8.97139    -8.97139    -4.81960    -0.00000     0.00000     0.00000
  external pressure =       -7.59 kB  Pullay stress =        0.00 kB
 VOLUME and BASIS-vectors are now :
 -----------------------------------------------------------------------------
  energy-cutoff  :      600.00
  volume of cell :       49.52
      direct lattice vectors                 reciprocal lattice vectors
     3.042408909  0.000000000  0.000000000     0.328686916  0.000000000  0.000000000
     0.000000000  3.042408909  0.000000000     0.000000000  0.328686916  0.000000000
     0.000000000  0.000000000  5.349389926     0.000000000  0.000000000  0.186937205
  length of vectors
     3.042408909  3.042408909  5.349389926     0.328686916  0.328686916  0.186937205

VASP's OUTCAR for PdO, relaxed in r2SCAN+D4
  FREE ENERGIE OF THE ION-ELECTRON SYSTEM (eV)
  ---------------------------------------------------
  free  energy   TOTEN  =       -57.84995758 eV
  energy  without entropy=      -57.84605788  energy(sigma->0) =      -57.84800773
  Edisp (eV):   -0.45313
  in kB      -9.08455    -9.08455    -4.92362    -0.00000     0.00000     0.00000
  external pressure =       -7.70 kB  Pullay stress =        0.00 kB
 VOLUME and BASIS-vectors are now :
 -----------------------------------------------------------------------------
  energy-cutoff  :      600.00
  volume of cell :       49.63
      direct lattice vectors                 reciprocal lattice vectors
     3.045382157  0.000000000  0.000000000     0.328366014  0.000000000  0.000000000
     0.000000000  3.045382157  0.000000000     0.000000000  0.328366014  0.000000000
     0.000000000  0.000000000  5.350969033     0.000000000  0.000000000  0.186882038
  length of vectors
     3.045382157  3.045382157  5.350969033     0.328366014  0.328366014  0.186882038

VASP's OUTCAR for PdO, relaxed in r2SCAN+rVV10
  FREE ENERGIE OF THE ION-ELECTRON SYSTEM (eV)
  ---------------------------------------------------
  free  energy   TOTEN  =       -56.15006158 eV
  energy  without entropy=      -56.14615707  energy(sigma->0) =      -56.14810932
  in kB      -8.56056    -8.56056    -5.47739    -0.00000     0.00000     0.00000
  external pressure =       -7.53 kB  Pullay stress =        0.00 kB
 VOLUME and BASIS-vectors are now :
 -----------------------------------------------------------------------------
  energy-cutoff  :      600.00
  volume of cell :       49.51
      direct lattice vectors                 reciprocal lattice vectors
     3.040460710  0.000000000  0.000000000     0.328897524  0.000000000  0.000000000
     0.000000000  3.040460710  0.000000000     0.000000000  0.328897524  0.000000000
     0.000000000  0.000000000  5.355289651     0.000000000  0.000000000  0.186731263
  length of vectors
     3.040460710  3.040460710  5.355289651     0.328897524  0.328897524  0.186731263

VASP's OUTCAR for Pd, relaxed in r2SCAN+D3(BJ)
  FREE ENERGIE OF THE ION-ELECTRON SYSTEM (eV)
  ---------------------------------------------------
  free  energy   TOTEN  =       -21.79887516 eV
  energy  without entropy=      -21.78905819  energy(sigma->0) =      -21.79396668
 Edisp (eV)   -0.31788
  in kB     -13.22196   -13.22196   -13.22196    -0.00000     0.00000     0.00000
  external pressure =      -13.22 kB  Pullay stress =        0.00 kB
 VOLUME and BASIS-vectors are now :
 -----------------------------------------------------------------------------
  energy-cutoff  :      600.00
  volume of cell :       14.66
      direct lattice vectors                 reciprocal lattice vectors
    -0.000000000  1.942315435  1.942315435    -0.257424716  0.257424716  0.257424716
     1.942315435 -0.000000000  1.942315435     0.257424716 -0.257424716  0.257424716
     1.942315435  1.942315435 -0.000000000     0.257424716  0.257424716 -0.257424716
  length of vectors
     2.746848830  2.746848830  2.746848830     0.445872688  0.445872688  0.445872688

VASP's OUTCAR for Pd, relaxed in r2SCAN+D4
  FREE ENERGIE OF THE ION-ELECTRON SYSTEM (eV)
  ---------------------------------------------------
  free  energy   TOTEN  =       -21.65164318 eV
  energy  without entropy=      -21.64159402  energy(sigma->0) =      -21.64661860
  Edisp (eV):   -0.16838
  in kB     -13.38666   -13.38666   -13.38666    -0.00000     0.00000    -0.00000
  external pressure =      -13.39 kB  Pullay stress =        0.00 kB
 VOLUME and BASIS-vectors are now :
 -----------------------------------------------------------------------------
  energy-cutoff  :      600.00
  volume of cell :       14.80
      direct lattice vectors                 reciprocal lattice vectors
     0.000000000  1.948746942  1.948746942    -0.256575130  0.256575130  0.256575130
     1.948746942 -0.000000000  1.948746942     0.256575130 -0.256575130  0.256575130
     1.948746942  1.948746942 -0.000000000     0.256575130  0.256575130 -0.256575130
  length of vectors
     2.755944355  2.755944355  2.755944355     0.444401161  0.444401161  0.444401161

VASP's OUTCAR for Pd, relaxed in r2SCAN+rVV10
  FREE ENERGIE OF THE ION-ELECTRON SYSTEM (eV)
  ---------------------------------------------------
  free  energy   TOTEN  =       -21.06529909 eV
  energy  without entropy=      -21.05541109  energy(sigma->0) =      -21.06035509
  in kB     -13.07577   -13.07577   -13.07577     0.00000    -0.00000     0.00000
  external pressure =      -13.08 kB  Pullay stress =        0.00 kB
 VOLUME and BASIS-vectors are now :
 -----------------------------------------------------------------------------
  energy-cutoff  :      600.00
  volume of cell :       14.73
      direct lattice vectors                 reciprocal lattice vectors
     0.000000000  1.945604820  1.945604820    -0.256989495  0.256989495  0.256989495
     1.945604820  0.000000000  1.945604820     0.256989495 -0.256989495  0.256989495
     1.945604820  1.945604820  0.000000000     0.256989495  0.256989495 -0.256989495
  length of vectors
     2.751500723  2.751500723  2.751500723     0.445118862  0.445118862  0.445118862
